# A comparison of methods: Li4MgN2O8 (part 1 of 2)

The nominal charges in Li4MgN2O8 are Li +1, Mg +2, N +5 and O -2.

VASP's OUTCAR for polymorph F1, relaxed in r2SCAN+D3(BJ)
  FREE ENERGIE OF THE ION-ELECTRON SYSTEM (eV)
  ---------------------------------------------------
  free  energy   TOTEN  =      -439.12619675 eV
  energy  without entropy=     -439.12619675  energy(sigma->0) =     -439.12619675
 Edisp (eV)   -4.24354
  in kB      -3.46140    -3.83962    -4.26577     0.09244    -0.07959     0.02364
  external pressure =       -3.86 kB  Pullay stress =        0.00 kB
 VOLUME and BASIS-vectors are now :
 -----------------------------------------------------------------------------
  energy-cutoff  :      600.00
  volume of cell :      565.50
      direct lattice vectors                 reciprocal lattice vectors
     6.148407758 -0.002962388  0.003444227     0.162630857  0.000189463  0.023151920
    -0.010191434  8.275555878  0.003866966     0.000051630  0.120832372  0.011761762
    -1.580720149 -1.081022167 11.112628322    -0.000050423 -0.000042106  0.089976444
  length of vectors
     6.148409437  8.275563057 11.276426444     0.164270639  0.121403475  0.089976468

VASP's OUTCAR for polymorph F1, relaxed in r2SCAN+D4
  FREE ENERGIE OF THE ION-ELECTRON SYSTEM (eV)
  ---------------------------------------------------
  free  energy   TOTEN  =      -437.32802954 eV
  energy  without entropy=     -437.32802954  energy(sigma->0) =     -437.32802954
  Edisp (eV):   -2.40645
  in kB      -4.15617    -4.00778    -4.31293    -0.08344    -0.07530    -0.03972
  external pressure =       -4.16 kB  Pullay stress =        0.00 kB
 VOLUME and BASIS-vectors are now :
 -----------------------------------------------------------------------------
  energy-cutoff  :      600.00
  volume of cell :      571.72
      direct lattice vectors                 reciprocal lattice vectors
     6.172108458  0.000417228  0.001720131     0.162012743  0.000102069  0.023100418
    -0.005667727  8.299552704  0.003078483    -0.000011412  0.120484064  0.011724071
    -1.590552142 -1.086108310 11.159996285    -0.000024968 -0.000033251  0.089598970
  length of vectors
     6.172108711  8.299555210 11.324972603     0.163651363  0.121053144  0.089598980

VASP's OUTCAR for polymorph F1, relaxed in r2SCAN+rVV10
  FREE ENERGIE OF THE ION-ELECTRON SYSTEM (eV)
  ---------------------------------------------------
  free  energy   TOTEN  =      -425.84355933 eV
  energy  without entropy=     -425.84355933  energy(sigma->0) =     -425.84355933
  in kB      -4.36115    -4.20338    -4.36915    -0.02123    -0.03228    -0.07750
  external pressure =       -4.31 kB  Pullay stress =        0.00 kB
 VOLUME and BASIS-vectors are now :
 -----------------------------------------------------------------------------
  energy-cutoff  :      600.00
  volume of cell :      567.75
      direct lattice vectors                 reciprocal lattice vectors
     6.157900719  0.001301185 -0.006007738     0.162415464  0.000169199  0.023057491
    -0.007970235  8.286101631 -0.004662564    -0.000014052  0.120690604  0.011736523
    -1.578833476 -1.082434103 11.129143012     0.000087669  0.000050655  0.089871542
  length of vectors
     6.157903787  8.286106776 11.292572910     0.164044078  0.121259919  0.089871599

VASP's OUTCAR for polymorph S40, relaxed in r2SCAN+D3(BJ)
  FREE ENERGIE OF THE ION-ELECTRON SYSTEM (eV)
  ---------------------------------------------------
  free  energy   TOTEN  =      -219.28954268 eV
  energy  without entropy=     -219.28954268  energy(sigma->0) =     -219.28954268
 Edisp (eV)   -2.04883
  in kB      -2.54081    -3.27545    -3.05246    -0.01919     0.12552    -0.22437
  external pressure =       -2.96 kB  Pullay stress =        0.00 kB
 VOLUME and BASIS-vectors are now :
 -----------------------------------------------------------------------------
  energy-cutoff  :      600.00
  volume of cell :      294.31
      direct lattice vectors                 reciprocal lattice vectors
     3.006907092  0.000144609 -0.001726750     0.332562104 -0.006027974 -0.010147424
     0.132662700  7.317322744  0.000980992    -0.000026999  0.136667263 -0.035569924
     0.471264466  3.481571593 13.376585566     0.000042932 -0.000010801  0.074758792
  length of vectors
     3.006907591  7.318525295 13.830273763     0.332771483  0.141220258  0.074758805

VASP's OUTCAR for polymorph S40, relaxed in r2SCAN+D4
  FREE ENERGIE OF THE ION-ELECTRON SYSTEM (eV)
  ---------------------------------------------------
  free  energy   TOTEN  =      -218.41282155 eV
  energy  without entropy=     -218.41282155  energy(sigma->0) =     -218.41282155
  Edisp (eV):   -1.15379
  in kB      -3.87124    -4.15103    -4.19749    -0.12322     0.08924    -0.25772
  external pressure =       -4.07 kB  Pullay stress =        0.00 kB
 VOLUME and BASIS-vectors are now :
 -----------------------------------------------------------------------------
  energy-cutoff  :      600.00
  volume of cell :      297.51
      direct lattice vectors                 reciprocal lattice vectors
     3.017917519  0.001249393 -0.005830514     0.331338184 -0.006119492 -0.009662125
     0.135834341  7.346489432  0.005208120    -0.000125023  0.136146942 -0.035538471
     0.456070353  3.503641989 13.420755162     0.000143995 -0.000055492  0.074521049
  length of vectors
     3.017923410  7.347746939 13.878046565     0.331535514  0.140708878  0.074521209

VASP's OUTCAR for polymorph S40, relaxed in r2SCAN+rVV10
  FREE ENERGIE OF THE ION-ELECTRON SYSTEM (eV)
  ---------------------------------------------------
  free  energy   TOTEN  =      -212.62802754 eV
  energy  without entropy=     -212.62802754  energy(sigma->0) =     -212.62802754
  in kB      -3.52205    -3.26203    -3.49454     0.09592    -0.07610    -0.01081
  external pressure =       -3.43 kB  Pullay stress =        0.00 kB
 VOLUME and BASIS-vectors are now :
 -----------------------------------------------------------------------------
  energy-cutoff  :      600.00
  volume of cell :      295.23
      direct lattice vectors                 reciprocal lattice vectors
     3.012205872  0.001368045  0.012570684     0.332022636 -0.005857827 -0.008950906
     0.129225104  7.326683123 -0.001427930     0.000086516  0.136478949 -0.035583764
     0.422201242  3.487853656 13.378436384    -0.000311967  0.000020071  0.074751763
  length of vectors
     3.012232413  7.327822784 13.832061925     0.332194918  0.141041537  0.074752417

VASP's OUTCAR for polymorph S43, relaxed in r2SCAN+D3(BJ)
  FREE ENERGIE OF THE ION-ELECTRON SYSTEM (eV)
  ---------------------------------------------------
  free  energy   TOTEN  =      -219.24593333 eV
  energy  without entropy=     -219.24593333  energy(sigma->0) =     -219.24593333
 Edisp (eV)   -2.05735
  in kB      -3.31278    -2.18307    -2.20565     0.20698    -0.07377     0.08574
  external pressure =       -2.57 kB  Pullay stress =        0.00 kB
 VOLUME and BASIS-vectors are now :
 -----------------------------------------------------------------------------
  energy-cutoff  :      600.00
  volume of cell :      293.94
      direct lattice vectors                 reciprocal lattice vectors
     3.006058429  0.000726397  0.005398148     0.332636566  0.011523541  0.012351916
    -0.259769408  7.504431762 -0.005571726    -0.000080794  0.133271886  0.027058089
    -0.392217422 -2.645877458 13.030830985    -0.000137832  0.000052211  0.076747529
  length of vectors
     3.006063363  7.508928502 13.302520746     0.333065229  0.135990964  0.076747671

VASP's OUTCAR for polymorph S43, relaxed in r2SCAN+D4
  FREE ENERGIE OF THE ION-ELECTRON SYSTEM (eV)
  ---------------------------------------------------
  free  energy   TOTEN  =      -218.36209352 eV
  energy  without entropy=     -218.36209352  energy(sigma->0) =     -218.36209352
  Edisp (eV):   -1.15533
  in kB      -3.73175    -3.82236    -3.43504    -0.01552     0.08215    -0.15269
  external pressure =       -3.66 kB  Pullay stress =        0.00 kB
 VOLUME and BASIS-vectors are now :
 -----------------------------------------------------------------------------
  energy-cutoff  :      600.00
  volume of cell :      297.17
      direct lattice vectors                 reciprocal lattice vectors
     3.015536053 -0.001273292  0.005755094     0.331597505  0.011690990  0.012276852
    -0.265592344  7.539576710 -0.006137870     0.000004518  0.132655566  0.026982133
    -0.390225821 -2.658815339 13.071925080    -0.000145988  0.000057141  0.076507091
  length of vectors
     3.015541814  7.544255691 13.345291323     0.332030579  0.135371838  0.076507251

VASP's OUTCAR for polymorph S43, relaxed in r2SCAN+rVV10
  FREE ENERGIE OF THE ION-ELECTRON SYSTEM (eV)
  ---------------------------------------------------
  free  energy   TOTEN  =      -212.58022074 eV
  energy  without entropy=     -212.58022074  energy(sigma->0) =     -212.58022074
  in kB      -3.66582    -3.38936    -3.75074    -0.06094    -0.05286     0.33853
  external pressure =       -3.60 kB  Pullay stress =        0.00 kB
 VOLUME and BASIS-vectors are now :
 -----------------------------------------------------------------------------
  energy-cutoff  :      600.00
  volume of cell :      294.85
      direct lattice vectors                 reciprocal lattice vectors
     3.010345877 -0.002639926 -0.004858704     0.332217677  0.011258250  0.012429981
    -0.255345000  7.524560865  0.009391447     0.000160343  0.132869674  0.027151799
    -0.396840305 -2.659089532 13.014827873     0.000123908 -0.000091675  0.076820486
  length of vectors
     3.010350955  7.528898025 13.289619405     0.332640703  0.135615619  0.076820640

VASP's OUTCAR for polymorph S47, relaxed in r2SCAN+D3(BJ)
  FREE ENERGIE OF THE ION-ELECTRON SYSTEM (eV)
  ---------------------------------------------------
  free  energy   TOTEN  =      -219.24816526 eV
  energy  without entropy=     -219.24816526  energy(sigma->0) =     -219.24816526
 Edisp (eV)   -2.05167
  in kB      -3.49658    -2.45205    -2.67710     0.12705     0.20409     0.11823
  external pressure =       -2.88 kB  Pullay stress =        0.00 kB
 VOLUME and BASIS-vectors are now :
 -----------------------------------------------------------------------------
  energy-cutoff  :      600.00
  volume of cell :      294.16
      direct lattice vectors                 reciprocal lattice vectors
     3.006877984 -0.000018092  0.000486967     0.332570500  0.008181676  0.002534145
    -0.179557965  7.297726380  0.003175339    -0.000005046  0.137013084  0.036246874
    -0.014899297 -3.545958186 13.403710198    -0.000012081 -0.000032756  0.074597530
  length of vectors
     3.006878023  7.299935716 13.864829192     0.332680777  0.141726572  0.074597538

VASP's OUTCAR for polymorph S47, relaxed in r2SCAN+D4
  FREE ENERGIE OF THE ION-ELECTRON SYSTEM (eV)
  ---------------------------------------------------
  free  energy   TOTEN  =      -218.36937252 eV
  energy  without entropy=     -218.36937252  energy(sigma->0) =     -218.36937252
  Edisp (eV):   -1.15671
  in kB      -3.61371    -3.01920    -3.10724    -0.09586     0.13314     0.11413
  external pressure =       -3.25 kB  Pullay stress =        0.00 kB
 VOLUME and BASIS-vectors are now :
 -----------------------------------------------------------------------------
  energy-cutoff  :      600.00
  volume of cell :      297.10
      direct lattice vectors                 reciprocal lattice vectors
     3.015801335 -0.000615320 -0.001122698     0.331589512  0.008213988  0.002705488
    -0.181540096  7.327927415  0.001954233     0.000041306  0.136455612  0.036168372
    -0.021418381 -3.563055359 13.442678213     0.000027687 -0.000019151  0.074384906
  length of vectors
     3.015801606  7.330176044 13.906883899     0.331702266  0.141167584  0.074384914

VASP's OUTCAR for polymorph S47, relaxed in r2SCAN+rVV10
  FREE ENERGIE OF THE ION-ELECTRON SYSTEM (eV)
  ---------------------------------------------------
  free  energy   TOTEN  =      -212.58260507 eV
  energy  without entropy=     -212.58260507  energy(sigma->0) =     -212.58260507
  in kB      -3.26525    -3.03000    -3.16382    -0.14974     0.11600     0.06238
  external pressure =       -3.15 kB  Pullay stress =        0.00 kB
 VOLUME and BASIS-vectors are now :
 -----------------------------------------------------------------------------
  energy-cutoff  :      600.00
  volume of cell :      294.84
      direct lattice vectors                 reciprocal lattice vectors
     3.009570100  0.000509911  0.009364676     0.332260724  0.008232763  0.003615957
    -0.180890005  7.303841664 -0.007785414    -0.000135692  0.136949423  0.036150951
    -0.058253900 -3.541574539 13.416208376    -0.000232001  0.000073725  0.074555162
  length of vectors
     3.009584713  7.306085468 13.875906851     0.332382373  0.141640581  0.074555559

VASP's OUTCAR for polymorph S51, relaxed in r2SCAN+D3(BJ)
  FREE ENERGIE OF THE ION-ELECTRON SYSTEM (eV)
  ---------------------------------------------------
  free  energy   TOTEN  =      -219.25940157 eV
  energy  without entropy=     -219.25940157  energy(sigma->0) =     -219.25940157
 Edisp (eV)   -2.06633
  in kB      -2.74484    -2.60198    -2.29150     0.09156     0.03109     0.25412
  external pressure =       -2.55 kB  Pullay stress =        0.00 kB
 VOLUME and BASIS-vectors are now :
 -----------------------------------------------------------------------------
  energy-cutoff  :      600.00
  volume of cell :      291.82
      direct lattice vectors                 reciprocal lattice vectors
     3.001618733 -0.001257264 -0.001892690     0.333141552 -0.009256902 -0.012911947
     0.205536342  7.390338624  0.004728801     0.000039514  0.135328122 -0.027230097
     0.583472450  2.647102650 13.156415814     0.000047912 -0.000049973  0.076016473
  length of vectors
     3.001619593  7.393197720 13.432753612     0.333520168  0.138040502  0.076016505

VASP's OUTCAR for polymorph S51, relaxed in r2SCAN+D4
  FREE ENERGIE OF THE ION-ELECTRON SYSTEM (eV)
  ---------------------------------------------------
  free  energy   TOTEN  =      -218.37644555 eV
  energy  without entropy=     -218.37644555  energy(sigma->0) =     -218.37644555
  Edisp (eV):   -1.16266
  in kB      -2.77281    -2.72593    -3.16268     0.03562    -0.02881    -0.00705
  external pressure =       -2.89 kB  Pullay stress =        0.00 kB
 VOLUME and BASIS-vectors are now :
 -----------------------------------------------------------------------------
  energy-cutoff  :      600.00
  volume of cell :      295.26
      direct lattice vectors                 reciprocal lattice vectors
     3.008993652  0.000454151 -0.004676426     0.332318925 -0.009406468 -0.012560260
     0.210269192  7.429324776 -0.000579187    -0.000062321  0.134601391 -0.027028170
     0.574237692  2.652229537 13.206887191     0.000117668  0.000002572  0.075712437
  length of vectors
     3.008997320  7.432299785 13.482801627     0.332689209  0.137288238  0.075712528

VASP's OUTCAR for polymorph S51, relaxed in r2SCAN+rVV10
  FREE ENERGIE OF THE ION-ELECTRON SYSTEM (eV)
  ---------------------------------------------------
  free  energy   TOTEN  =      -212.59623335 eV
  energy  without entropy=     -212.59623335  energy(sigma->0) =     -212.59623335
  in kB      -2.95076    -3.02924    -2.72570    -0.20903    -0.08306    -0.07935
  external pressure =       -2.90 kB  Pullay stress =        0.00 kB
 VOLUME and BASIS-vectors are now :
 -----------------------------------------------------------------------------
  energy-cutoff  :      600.00
  volume of cell :      292.97
      direct lattice vectors                 reciprocal lattice vectors
     3.004165467  0.001280889  0.010193447     0.332915757 -0.009245542 -0.011985979
     0.205663757  7.408195996 -0.002008900     0.000034646  0.134977299 -0.027171694
     0.547584262  2.650090280 13.165208010    -0.000257762  0.000027755  0.075962916
  length of vectors
     3.004183034  7.411050501 13.440443779     0.333259726  0.137685052  0.075963359

VASP's OUTCAR for polymorph S45, relaxed in r2SCAN+D3(BJ)
  FREE ENERGIE OF THE ION-ELECTRON SYSTEM (eV)
  ---------------------------------------------------
  free  energy   TOTEN  =      -219.23350218 eV
  energy  without entropy=     -219.23350218  energy(sigma->0) =     -219.23350218
 Edisp (eV)   -2.03268
  in kB      -4.20830    -4.15550    -4.14993    -0.09972    -0.07382    -0.00799
  external pressure =       -4.17 kB  Pullay stress =        0.00 kB
 VOLUME and BASIS-vectors are now :
 -----------------------------------------------------------------------------
  energy-cutoff  :      600.00
  volume of cell :      297.07
      direct lattice vectors                 reciprocal lattice vectors
     3.005171806 -0.000577777  0.001536972     0.332758639  0.001874775  0.002734647
    -0.040730727  7.244211746 -0.010153415     0.000008424  0.138090964  0.035440443
    -0.092443384 -3.503335329 13.650499178    -0.000037461  0.000102503  0.073283447
  length of vectors
     3.005172255  7.244333365 14.093190980     0.332775157  0.142566263  0.073283529

VASP's OUTCAR for polymorph S45, relaxed in r2SCAN+D4
  FREE ENERGIE OF THE ION-ELECTRON SYSTEM (eV)
  ---------------------------------------------------
  free  energy   TOTEN  =      -218.36003506 eV
  energy  without entropy=     -218.36003506  energy(sigma->0) =     -218.36003506
  Edisp (eV):   -1.14713
  in kB      -3.70869    -3.56714    -3.87649     0.08131     0.00012     0.02843
  external pressure =       -3.72 kB  Pullay stress =        0.00 kB
 VOLUME and BASIS-vectors are now :
 -----------------------------------------------------------------------------
  energy-cutoff  :      600.00
  volume of cell :      299.52
      direct lattice vectors                 reciprocal lattice vectors
     3.013772282  0.000817052  0.001376325     0.331808356  0.001711944  0.002742575
    -0.037485400  7.263610087  0.001120411    -0.000053366  0.137666894  0.035130443
    -0.095074613 -3.491452604 13.681932871    -0.000033374 -0.000011446  0.073085936
  length of vectors
     3.013772707  7.263706899 14.120714131     0.331824106  0.142078586  0.073085944

VASP's OUTCAR for polymorph S45, relaxed in r2SCAN+rVV10
  FREE ENERGIE OF THE ION-ELECTRON SYSTEM (eV)
  ---------------------------------------------------
  free  energy   TOTEN  =      -212.56748896 eV
  energy  without entropy=     -212.56748896  energy(sigma->0) =     -212.56748896
  in kB      -4.06394    -3.58675    -3.74295    -0.32379    -0.24881    -0.03534
  external pressure =       -3.80 kB  Pullay stress =        0.00 kB
 VOLUME and BASIS-vectors are now :
 -----------------------------------------------------------------------------
  energy-cutoff  :      600.00
  volume of cell :      297.87
      direct lattice vectors                 reciprocal lattice vectors
     3.008828889 -0.002510508  0.000658361     0.332355856  0.001534807  0.002967315
    -0.033340420  7.243482143 -0.012287336     0.000107591  0.138114942  0.034957210
    -0.106094431 -3.460618081 13.673130052    -0.000015906  0.000124043  0.073167415
  length of vectors
     3.008830008  7.243569294 14.104666566     0.332372645  0.142470191  0.073167522

VASP's OUTCAR for polymorph S53, relaxed in r2SCAN+D3(BJ)
  FREE ENERGIE OF THE ION-ELECTRON SYSTEM (eV)
  ---------------------------------------------------
  free  energy   TOTEN  =      -219.22789473 eV
  energy  without entropy=     -219.22789473  energy(sigma->0) =     -219.22789473
 Edisp (eV)   -2.07362
  in kB      -2.05639    -3.00178    -1.85199     0.00000     0.00000    -0.13213
  external pressure =       -2.30 kB  Pullay stress =        0.00 kB
 VOLUME and BASIS-vectors are now :
 -----------------------------------------------------------------------------
  energy-cutoff  :      600.00
  volume of cell :      293.60
      direct lattice vectors                 reciprocal lattice vectors
     0.000000000 -2.999587063  0.000000000     0.000000000 -0.333379222  0.000000000
    -7.487174838  0.000000000  0.007138513    -0.133587265 -0.000000000 -0.026785559
     2.621739166 -0.000000000-13.075365071    -0.000072932 -0.000000000 -0.076494324
  length of vectors
     2.999587063  7.487178241 13.335617271     0.333379222  0.136246187  0.076494359

VASP's OUTCAR for polymorph S53, relaxed in r2SCAN+D4
  FREE ENERGIE OF THE ION-ELECTRON SYSTEM (eV)
  ---------------------------------------------------
  free  energy   TOTEN  =      -218.33115825 eV
  energy  without entropy=     -218.33115825  energy(sigma->0) =     -218.33115825
  Edisp (eV):   -1.15519
  in kB      -3.50387    -4.19298    -3.32703     0.00000     0.00000    -0.18639
  external pressure =       -3.67 kB  Pullay stress =        0.00 kB
 VOLUME and BASIS-vectors are now :
 -----------------------------------------------------------------------------
  energy-cutoff  :      600.00
  volume of cell :      297.40
      direct lattice vectors                 reciprocal lattice vectors
     0.000000000 -3.010576522 -0.000000000     0.000000000 -0.332162293  0.000000000
    -7.520781720  0.000000000  0.008181742    -0.132993923  0.000000000 -0.026677121
     2.635266359 -0.000000000-13.137639845    -0.000082825  0.000000000 -0.076133786
  length of vectors
     3.010576522  7.520786170 13.399336158     0.332162293  0.135643107  0.076133831

VASP's OUTCAR for polymorph S53, relaxed in r2SCAN+rVV10
  FREE ENERGIE OF THE ION-ELECTRON SYSTEM (eV)
  ---------------------------------------------------
  free  energy   TOTEN  =      -212.54677659 eV
  energy  without entropy=     -212.54677659  energy(sigma->0) =     -212.54677659
  in kB      -4.03635    -3.64421    -4.11593     0.00000     0.00000    -0.18171
  external pressure =       -3.93 kB  Pullay stress =        0.00 kB
 VOLUME and BASIS-vectors are now :
 -----------------------------------------------------------------------------
  energy-cutoff  :      600.00
  volume of cell :      294.66
      direct lattice vectors                 reciprocal lattice vectors
    -0.000000000 -3.003823609  0.000000000     0.000000000 -0.332909029  0.000000000
    -7.508822614 -0.000000000 -0.009397140    -0.133143077  0.000000000 -0.026843555
     2.633213231  0.000000000-13.060643814     0.000095797 -0.000000000 -0.076546590
  length of vectors
     3.003823609  7.508828494 13.323446579     0.332909029  0.135822146  0.076546650

VASP's OUTCAR for polymorph S54, relaxed in r2SCAN+D3(BJ)
  FREE ENERGIE OF THE ION-ELECTRON SYSTEM (eV)
  ---------------------------------------------------
  free  energy   TOTEN  =      -219.22866307 eV
  energy  without entropy=     -219.22866307  energy(sigma->0) =     -219.22866307
 Edisp (eV)   -2.04765
  in kB      -3.13074    -2.35211    -2.45774     0.10733     0.10648    -0.27756
  external pressure =       -2.65 kB  Pullay stress =        0.00 kB
 VOLUME and BASIS-vectors are now :
 -----------------------------------------------------------------------------
  energy-cutoff  :      600.00
  volume of cell :      294.49
      direct lattice vectors                 reciprocal lattice vectors
     3.008691865  0.001048707 -0.002014569     0.332379778  0.000316672  0.014230212
    -0.007184763  7.341278570  0.004447682    -0.000022809  0.136193717  0.036832822
    -0.567314357 -3.605438328 13.331183283     0.000050236 -0.000045390  0.075001958
  length of vectors
     3.008692722  7.341283433 13.821775531     0.332684410  0.141086448  0.075001988

VASP's OUTCAR for polymorph S54, relaxed in r2SCAN+D4
  FREE ENERGIE OF THE ION-ELECTRON SYSTEM (eV)
  ---------------------------------------------------
  free  energy   TOTEN  =      -218.35133705 eV
  energy  without entropy=     -218.35133705  energy(sigma->0) =     -218.35133705
  Edisp (eV):   -1.15578
  in kB      -2.91913    -2.61292    -2.86685     0.15943    -0.03432    -0.12319
  external pressure =       -2.80 kB  Pullay stress =        0.00 kB
 VOLUME and BASIS-vectors are now :
 -----------------------------------------------------------------------------
  energy-cutoff  :      600.00
  volume of cell :      296.99
      direct lattice vectors                 reciprocal lattice vectors
     3.016144244  0.001036428  0.000165503     0.331548254  0.000321897  0.013956779
    -0.007238880  7.367771100  0.002032899    -0.000048654  0.135716059  0.036790667
    -0.559027754 -3.622841661 13.363459757    -0.000004099 -0.000020650  0.074825151
  length of vectors
     3.016144426  7.367774937 13.857111907     0.331842040  0.140614381  0.074825154

VASP's OUTCAR for polymorph S54, relaxed in r2SCAN+rVV10
  FREE ENERGIE OF THE ION-ELECTRON SYSTEM (eV)
  ---------------------------------------------------
  free  energy   TOTEN  =      -212.56614792 eV
  energy  without entropy=     -212.56614792  energy(sigma->0) =     -212.56614792
  in kB      -3.44581    -3.38482    -3.29190     0.25658     0.27768    -0.09057
  external pressure =       -3.37 kB  Pullay stress =        0.00 kB
 VOLUME and BASIS-vectors are now :
 -----------------------------------------------------------------------------
  energy-cutoff  :      600.00
  volume of cell :      295.45
      direct lattice vectors                 reciprocal lattice vectors
     3.012333608 -0.000172135 -0.007912267     0.332003061  0.000417887  0.013132449
    -0.009331769  7.354232324  0.001898708     0.000104796  0.135966719  0.036939731
    -0.522989978 -3.623038782 13.337062685     0.000196947 -0.000019109  0.074981560
  length of vectors
     3.012344004  7.354238489 13.830298969     0.332262951  0.140895363  0.074981821
